# The study of a defect in HSE06 for F2-1: ZrTa2In3F23

Its self-consistent runs, the preliminary ones and those for corrections included. Energies and band edges depend on the cutoff and k-points, and different programs and functionals share no zero. A gap that is reported also takes in k-points off these meshes
| Program | Functional | Cutoff (eV) | Cell | Å³/atom | k-points | Energy (eV) | Band edges on its mesh (eV) | Pressure (GPa) | Largest force (eV/Å) |
| --- | --- | --- | --- | --- | --- | --- | --- | --- | --- |
| Our DFT code | r2scan+rvv10 | 500 | In6Zr2Ta4F46 | 13.763 | 10 | −119101.77381 | 1.6329 7.1831 | −0.248 | 0.2392 |
| Our DFT code | r2scan+rvv10 | 500 | In6Zr2Ta4F46 | 13.757 | 10 | −119101.77825 | 1.6472 7.2023 | −0.000 | 0.0006 |
| Our DFT code | r2scan+rvv10 | 500 | In6Zr2Ta4F46 | 13.757 | 30 | −119101.77824 | 1.6455 7.2023 | −0.000 | 0.0006 |
| Our DFT code | r2scan (the frozen core as stored) | 500 | In6Zr2Ta4F46 | 13.757 | 10 | −119143.57310 | 1.6541 7.2437 | 0.985 | 0.0468 |
| Our DFT code | r2scan (the frozen core as stored) | 500 | In6Zr2Ta4F46 | 13.757 | 30 | −119143.57309 | 1.6524 7.2437 | 0.986 | 0.0468 |
| Our DFT code | r2scan (the frozen core as stored) | 500 | In6Zr2Ta4F46 | 13.757 | 30 | −119143.57309 | 1.6524 7.2437 |  |  |
| Our DFT code | hse06 (the frozen core as stored) | 500 | In6Zr2Ta4F46 | 13.757 | 4 | −118936.71609 | 0.5621 7.6153 |  |  |
| Our DFT code | r2scan (the frozen core as stored) | 500 | In6Zr2Ta4F46 | 13.757 | 16 | −119143.57306 | 1.6541 7.2437 | 0.986 | 0.0468 |
| VASP | r2scan | 420 | In6Zr2Ta4F46 | 13.757 | 16 | −706.77360 |  | −3.979 | 0.3103 |
| VASP | r2scan+rvv10 | 420 | In6Zr2Ta4F46 | 13.757 | 16 | −691.17065 |  | −4.938 | 0.3478 |
| Our DFT code | r2scan | 500 | In6Zr2Ta4F46 | 13.757 | 10 | −119143.62617 | 1.6554 7.2475 | 1.019 | 0.0262 |
| Our DFT code | r2scan | 500 | In6Zr2Ta4F46 | 13.757 | 30 | −119143.62615 | 1.6537 7.2475 | 1.020 | 0.0262 |
| Our DFT code | r2scan | 500 | In6Zr2Ta4F46 | 13.757 | 10 | −119143.62617 | 1.6554 7.2475 |  |  |

Its other runs
| Program | Run | Functional | Cutoff or basis | Atoms | k-mesh | Charge | Energy (eV) | Levels round the gap (eV) |
| --- | --- | --- | --- | --- | --- | --- | --- | --- |
| VASP | supercell | pbesol | 300 eV | 116 | one point |  | −696.21928 | −1.484 −1.452 3.127 3.595 |
| VASP | supercell | pbesol | 300 eV | 115 | one point | +1 | −692.13972 | −1.362 −1.334 3.159 3.231 |
| VASP | supercell | pbesol | 300 eV | 115 | one point | +1 | −691.39623 | −1.431 −1.401 2.681 3.026 |
| VASP | supercell | pbesol | 300 eV | 115 | one point | +1 | −692.97548 | −1.461 −1.452 3.163 3.545 |
| VASP | supercell | pbesol | 300 eV | 115 | one point | -1 | −688.08276 | −1.470 1.200 3.070 3.540 |
| VASP | supercell | pbesol | 300 eV | 115 | one point | -1 | −688.09538 | −1.461 1.154 3.064 3.532 |
| VASP | supercell | pbesol | 300 eV | 115 | one point |  | −689.84446 | −1.352 3.104 3.418 3.598; −1.365 −1.349 3.169 3.433 |
| VASP | supercell | pbesol | 300 eV | 115 | one point |  | −689.95929 | −1.524 2.085 3.130 3.625; −1.564 −1.523 2.703 3.136 |
| VASP | supercell | pbesol | 300 eV | 115 | one point |  | −689.84767 | −1.351 3.103 3.424 3.602; −1.364 −1.348 3.169 3.438 |
| VASP | supercell | r2scan+rvv10 | 420 eV | 116 | one point |  | −1382.48621 | −1.829 −1.790 3.868 4.002 |
| VASP | supercell | r2scan+rvv10 | 420 eV | 115 | one point | +1 | −1378.02530 | −1.751 −1.723 3.932 4.066 |
| VASP | supercell | r2scan+rvv10 | 420 eV | 115 | one point | -1 | −1372.48075 | −1.801 1.184 3.815 3.958 |
| VASP | supercell | r2scan+rvv10 | 420 eV | 115 | one point |  | −1374.66837 | −1.833 2.086 3.876 4.020; −1.856 −1.833 3.240 3.879 |
| VASP | supercell | pbesol | 300 eV | 116 | one point |  | −696.21174 | −1.484 −1.455 3.133 3.601 |
| VASP | supercell | hse06 | 420 eV | 115 | one point | +1 | −841.30134 | −2.788 −2.758 4.317 4.493 |
| VASP | supercell | hse06 | 420 eV | 116 | one point |  | −845.67918 | −2.884 −2.881 4.271 4.422 |
| VASP | supercell | hse06 | 420 eV | 115 | one point |  | −837.77945 | −2.888 1.742 4.276 4.453; −2.911 −2.888 3.646 4.280 |
| VASP | supercell | hse06 | 420 eV | 115 | one point | -1 | −835.48575 | −2.893 0.852 4.214 4.381 |
